# Inelastic neutron scattering: Na4MnSiPt2Pb4CSeF36, polymorph S163

The nominal charges in Na4MnSiPt2Pb4CSeF36 are Na +1, Mn +4, Si +4, Pt +4, Pb +2, C +4, Se +4 and F -1.

Inelastic neutron scattering of polymorph S163: peaks of a powder's coherent one-phonon spectrum at 20 K, from the learned potential's phonons, averaged over Q from 2 to 10 1/Å
A peak is a bin, 1.30 meV wide, that stands over three combined standard errors above the dip between it and any higher one. The search starts after the first bin that lies wholly above 0.1 THz, and at most the ten highest are listed. The spectrum is highest at 1.9 meV, with S = 0.3931 ±0.0094, but that bin doesn't pass this test, so the table omits it.
| Energy (meV) | THz | S (fm² per meV and atom) | Standard error of S over ten batches of directions |
| --- | --- | --- | --- |
| 18.8 | 4.55 | 0.0486 | ±0.0006 |
| 21.4 | 5.18 | 0.0371 | ±0.0004 |
| 26.6 | 6.44 | 0.0551 | ±0.0005 |
| 30.5 | 7.38 | 0.0666 | ±0.0006 |
| 33.1 | 8.00 | 0.0515 | ±0.0006 |
| 37.0 | 8.95 | 0.0492 | ±0.0006 |
| 42.2 | 10.20 | 0.0250 | ±0.0005 |
| 50.0 | 12.09 | 0.0213 | ±0.0003 |
| 53.9 | 13.03 | 0.0169 | ±0.0002 |
| 64.3 | 15.54 | 0.0172 | ±0.0002 |

Limits and warnings
The bars cover the sampling alone. Incoherent scattering, absorption, scattering by several phonons and the modes' widths are left out, as is which Q and E an instrument can reach.
In S163 55% of the rms force at 300 K isn't harmonic, so its values at that temperature and above are rough.
No separate long-range electric term is added to the phonons, so the splitting of longitudinal from transverse optical modes is missing at Γ and rough near it.
The potential has no spins, and magnetic scattering is left out.

Wall time and hardware
The phonons, the pair distributions and the neutron spectra together, in the learned potential, for S163 (50 atoms in the cell): 94 s on one H100 and 20 CPU cores, both shared with up to five other calculations.
